# A pull to the peak of the stress for Lu: Lu6GeAu

Its self-consistent runs, the preliminary ones and those for corrections included. Energies and band edges depend on the cutoff and k-points, and different programs and functionals share no zero
| Program | Functional | Cutoff (eV) | Cell | Å³/atom | k-points | Energy (eV) | Pressure (GPa) | Largest force (eV/Å) |
| --- | --- | --- | --- | --- | --- | --- | --- | --- |
| Our DFT code | r2scan+rvv10 | 500 | Lu2 | 28.463 | 120 | −29481.76702 | −0.002 | 0.0000 |
| Our DFT code | r2scan+rvv10 | 500 | Lu2 | 28.467 | 280 | −29481.76602 | 0.002 | 0.0000 |
| Our DFT code | r2scan+rvv10 | 500 | Lu2 | 28.591 | 1056 | −29481.76493 | −0.229 | 0.0001 |
| Our DFT code | r2scan+rvv10 | 500 | Lu2 | 28.908 | 1056 | −29481.76305 | −0.757 | 0.0016 |
| Our DFT code | r2scan+rvv10 | 500 | Lu2 | 28.844 | 1056 | −29481.76348 | −0.604 | 0.0001 |
| Our DFT code | r2scan+rvv10 | 500 | Lu2 | 28.618 | 1056 | −29481.76492 | −0.268 | 0.0005 |
| Our DFT code | r2scan+rvv10 | 500 | Lu2 | 29.055 | 1056 | −29481.74487 | −0.952 | 0.0004 |
| Our DFT code | r2scan+rvv10 | 500 | Lu2 | 29.605 | 1056 | −29481.68901 | −1.630 | 0.0019 |
| Our DFT code | r2scan+rvv10 | 500 | Lu2 | 29.621 | 1056 | −29481.68900 | −1.648 | 0.0012 |
| Our DFT code | r2scan+rvv10 | 500 | Lu2 | 30.150 | 1056 | −29481.61295 | −2.122 | 0.0004 |
| Our DFT code | r2scan+rvv10 | 500 | Lu2 | 30.063 | 1056 | −29481.61307 | −1.994 | 0.0053 |
| Our DFT code | r2scan+rvv10 | 500 | Lu2 | 30.464 | 1056 | −29481.53426 | −2.209 | 0.0030 |
| Our DFT code | r2scan+rvv10 | 500 | Lu2 | 30.226 | 1056 | −29481.53537 | −1.884 | 0.0096 |
| Our DFT code | r2scan+rvv10 | 500 | Lu2 | 30.122 | 1056 | −29481.53565 | −1.742 | 0.0086 |
| Our DFT code | r2scan+rvv10 | 500 | Lu2 | 30.077 | 1056 | −29481.53573 | −1.682 | 0.0057 |
| Our DFT code | r2scan+rvv10 | 500 | Lu2 | 29.847 | 1056 | −29481.65259 | −1.845 | 0.0002 |
| Our DFT code | r2scan+rvv10 | 500 | Lu2 | 30.077 | 1056 | −29481.57247 | −1.831 | 0.0026 |
| Our DFT code | r2scan+rvv10 | 500 | Lu2 | 30.154 | 1056 | −29481.57261 | −1.947 | 0.0042 |
| Our DFT code | r2scan+rvv10 | 500 | Lu2 | 29.957 | 1056 | −29481.63309 | −1.923 | 0.0092 |
| Our DFT code | r2scan+rvv10 | 500 | Lu2 | 29.981 | 1056 | −29481.63309 | −1.960 | 0.0076 |
